# A swap for S721: Mg5V4SeS12

Its self-consistent runs, the preliminary ones and those for corrections included. Energies and band edges depend on the cutoff and k-points, and different programs and functionals share no zero
| Program | Functional | Cutoff (eV) | Cell | Å³/atom | k-points | Energy (eV) | Pressure (GPa) | Largest force (eV/Å) |
| --- | --- | --- | --- | --- | --- | --- | --- | --- |
| Our DFT code | r2scan+rvv10 (spin) | 500 | Mg5V4Se1S12 | 18.738 | 14 | −37662.05037 | 0.099 | 0.3627 |
| Our DFT code | r2scan+rvv10 (spin) | 500 | Mg5V4Se1S12 | 18.830 | 51 | −37662.08965 | −0.001 | 0.0068 |
| Our DFT code | r2scan+rvv10 (spin) | 500 | Mg5V4Se1S12 | 18.830 | 52 | −37662.08977 | −0.003 | 0.0094 |
| Our DFT code | r2scan+rvv10 (spin) | 500 | Mg5V4Se1S12 | 18.830 | 123 | −37662.08957 | −0.001 | 0.0079 |
| Our DFT code | r2scan+rvv10 (spin) | 500 | Mg15V12Se3S36 | 18.830 | 7 | −112985.62449 | −0.285 | 0.0125 |
| Our DFT code | r2scan+rvv10 (spin) | 500 | Mg15V12Se3S36 | 18.830 | 7 | −112985.67194 | −0.207 | 0.3029 |
| Our DFT code | r2scan+rvv10 (spin) | 500 | Mg15V12Se3S36 | 18.830 | 7 | −112985.62449 | −0.285 | 0.0124 |
| Our DFT code | r2scan+rvv10 (spin) | 500 | Mg15V12Se3S36 | 18.830 | 7 | −112985.70764 | −0.249 | 0.0132 |
| Our DFT code | r2scan+rvv10 (spin) | 500 | Mg5V4Se1S12 | 18.830 | 19 | −37662.08979 | −0.003 | 0.0107 |
| Our DFT code | r2scan+rvv10 (spin) | 500 | Mg5V4Se1S12 | 18.830 | 123 | −37662.08957 |  |  |
| Our DFT code | r2scan+rvv10 (spin) | 500 | Mg15V12Se3S36 | 18.830 | 7 | −112985.57226 | −0.244 | 0.0146 |
| Our DFT code | r2scan+rvv10 (spin) | 500 | Mg15V12Se3S36 | 18.830 | 7 | −112985.63437 | −0.176 | 0.2559 |
| Our DFT code | r2scan+rvv10 (spin) | 500 | Mg15V12Se3S36 | 18.830 | 7 | −112985.66820 | −0.223 | 0.0184 |
| Our DFT code | r2scan+rvv10 (spin) | 500 | Mg15V12Se3S36 | 18.830 | 7 | −112985.96861 | −0.255 | 0.0128 |
| Our DFT code | r2scan+rvv10 (spin) | 500 | Mg15V12Se3S36 | 18.830 | 7 | −112986.06789 | −0.265 | 0.1997 |
| Our DFT code | r2scan+rvv10 (spin) | 500 | Mg15V12Se3S36 | 18.830 | 7 | −112986.07969 | −0.246 | 0.0140 |
| Our DFT code | r2scan+rvv10 (spin) | 500 | Mg5V4Se1S12 | 18.830 | 55 | −37662.08936 | −0.002 | 0.0083 |
| Our DFT code | r2scan+rvv10 (spin) | 500 | Mg15V12Se3S36 | 18.830 | 19 | −112986.07911 | −0.246 | 0.0154 |
| Our DFT code | r2scan+rvv10 (spin) | 500 | Mg15V12Se3S36 | 18.830 | 7 | −112986.26938 | −0.004 | 0.0117 |
